# The study of a defect in HSE06 for S4: NaZn2AsSe

Its self-consistent runs, the preliminary ones and those for corrections included. Energies and band edges depend on the cutoff and k-points, and different programs and functionals share no zero. A gap that is reported also takes in k-points off these meshes
| Program | Functional | Cutoff (eV) | Cell | Å³/atom | k-points | Energy (eV) | Band edges on its mesh (eV) | Pressure (GPa) | Largest force (eV/Å) |
| --- | --- | --- | --- | --- | --- | --- | --- | --- | --- |
| Our DFT code | r2scan+rvv10 | 500 | Na2Zn4As2Se2 | 21.062 | 14 | −36961.69300 | 7.4304 8.3139 | −0.041 | 0.0404 |
| Our DFT code | r2scan+rvv10 | 500 | Na2Zn4As2Se2 | 21.101 | 16 | −36961.71075 | 7.4407 8.2926 | 0.001 | 0.0009 |
| Our DFT code | r2scan+rvv10 | 500 | Na2Zn4As2Se2 | 21.101 | 38 | −36961.72103 | 7.4388 8.2923 | 0.004 | 0.0020 |
| Our DFT code | r2scan+rvv10 | 500 | Na2Zn4As2Se2 | 21.101 | 27 | −36961.72115 | 7.4387 8.2923 | 0.004 | 0.0020 |
| Our DFT code | r2scan (the frozen core as stored) | 500 | Na2Zn4As2Se2 | 21.101 | 14 | −36972.26208 | 7.4559 8.3420 | 0.788 | 0.0117 |
| Our DFT code | r2scan (the frozen core as stored) | 500 | Na2Zn4As2Se2 | 21.101 | 27 | −36972.28815 | 7.4520 8.3410 | 0.787 | 0.0084 |
| Our DFT code | r2scan (the frozen core as stored) | 500 | Na2Zn4As2Se2 | 21.101 | 27 | −36972.28815 | 7.4520 8.3410 |  |  |
| Our DFT code | hse06 (the frozen core as stored) | 500 | Na2Zn4As2Se2 | 21.101 | 16 | −36911.12483 | 7.2150 8.4615 |  |  |
| Our DFT code | r2scan (the frozen core as stored) | 500 | Na2Zn4As2Se2 | 21.101 | 16 | −36972.27801 | 7.4539 8.3413 | 0.784 | 0.0100 |
| VASP | r2scan | 330 | Na2Zn4As2Se2 | 21.101 | 16 | −107.67247 |  | 0.676 | 0.0284 |
| VASP | r2scan+rvv10 | 330 | Na2Zn4As2Se2 | 21.101 | 16 | −105.08786 |  | −0.002 | 0.0380 |
| Our DFT code | r2scan | 500 | Na2Zn4As2Se2 | 21.101 | 14 | −36972.26080 | 7.4586 8.3458 | 0.796 | 0.0109 |
| Our DFT code | r2scan | 500 | Na2Zn4As2Se2 | 21.101 | 27 | −36972.28684 | 7.4546 8.3447 | 0.794 | 0.0081 |
| Our DFT code | r2scan | 500 | Na2Zn4As2Se2 | 21.101 | 19 | −36972.28652 | 7.4548 8.3447 |  |  |
| Our DFT code | r2scan | 500 | Na2Zn4As2Se2 | 21.101 | 43 | −36972.28653 | 7.4548 8.3447 |  |  |
| Our DFT code | r2scan | 500 | Na2Zn4As2Se2 | 21.101 | 164 | −36972.28675 | 7.4547 8.3447 |  |  |

Its other runs
| Program | Run | Functional | Cutoff or basis | Atoms | k-mesh | Charge | Energy (eV) | Levels round the gap (eV) |
| --- | --- | --- | --- | --- | --- | --- | --- | --- |
| VASP | supercell | pbesol | 300 eV | 70 | one point |  | −226.55305 | 2.354 2.492 3.871 4.011 |
| VASP | supercell | pbesol | 300 eV | 70 | one point | -1 | −223.93281 | 2.301 2.584 3.881 4.003 |
| VASP | supercell | pbesol | 300 eV | 70 | one point | +1 | −229.01057 | 1.930 2.380 2.521 3.928 |
| VASP | supercell | pbesol | 300 eV | 70 | one point | +1 | −229.00847 | 1.926 2.378 2.521 3.927 |
| VASP | supercell | pbesol | 300 eV | 70 | one point | +1 | −229.00813 | 1.925 2.378 2.520 3.928 |
| VASP | supercell | pbesol | 300 eV | 70 | one point |  | −226.50860 | 2.342 2.480 3.924 4.039; 1.951 2.382 2.577 3.926 |
| VASP | supercell | pbesol | 300 eV | 70 | one point |  | −226.50735 | 2.339 2.476 3.922 4.039; 1.952 2.381 2.571 3.925 |
| VASP | supercell | r2scan+rvv10 | 330 eV | 70 | one point |  | −735.65948 | 2.092 2.235 4.149 4.252 |
| VASP | supercell | r2scan+rvv10 | 330 eV | 70 | one point | -1 | −732.21281 | 2.031 2.326 4.150 4.241 |
| VASP | supercell | r2scan+rvv10 | 330 eV | 70 | one point |  | −734.55464 | 2.055 2.191 4.205 4.286; 1.736 2.135 2.348 4.207 |
| VASP | supercell distorted for a carrier | pbesol | 300 eV | 70 | one point | -1 | −223.70438 | 2.192 2.921 3.766 3.954 |
| VASP | supercell distorted for a carrier | pbesol | 300 eV | 70 | one point | -1 | −223.67858 | 2.178 2.940 3.768 3.953 |
| VASP | supercell distorted for a carrier | pbesol | 300 eV | 70 | one point | -1 | −223.80017 | 2.206 2.847 3.792 3.965 |
| VASP | supercell distorted for a carrier | r2scan+rvv10 | 330 eV | 70 | one point | -1 | −732.07124 | 1.952 2.624 4.053 4.201 |
| VASP | supercell | pbesol | 300 eV | 70 | one point | -1 | −223.93205 | 2.309 2.585 3.883 4.004 |
| VASP | supercell | hse06 | 330 eV | 70 | one point |  | −242.67788 | 1.750 1.942 4.443 4.481; 1.478 1.916 2.379 4.446 |
| VASP | supercell | hse06 | 330 eV | 70 | one point | -1 | −240.39622 | 1.746 2.053 4.388 4.431 |
| VASP | supercell | hse06 | 330 eV | 70 | one point |  | −243.14905 | 1.806 1.959 4.381 4.442 |
